# A shear to the peak of the stress for S227: MoXeO3

Its self-consistent runs, the preliminary ones and those for corrections included. Energies and band edges depend on the cutoff and k-points, and different programs and functionals share no zero. A gap that is reported also takes in k-points off these meshes
| Program | Functional | Cutoff (eV) | Cell | Å³/atom | k-points | Energy (eV) | Band edges on its mesh (eV) | Pressure (GPa) | Largest force (eV/Å) |
| --- | --- | --- | --- | --- | --- | --- | --- | --- | --- |
| Our DFT code | r2scan+rvv10 | 500 | Mo8Xe8O24 | 21.981 | 6 | −96662.51372 | 2.5968 4.1036 | 0.001 | 0.0025 |
| Our DFT code | r2scan+rvv10 | 500 | Mo8Xe8O24 | 21.981 | 18 | −96662.51447 | 2.5967 4.1037 | 0.000 | 0.0038 |
| Our DFT code | r2scan+rvv10 | 500 | Mo8Xe8O24 | 21.981 | 8 | −96662.51279 | 2.5967 4.1052 | 0.004 | 0.0012 |
| Our DFT code | r2scan+rvv10 | 500 | Mo8Xe8O24 | 22.201 | 8 | −96662.50116 | 2.4485 4.0886 | −0.169 | 0.0006 |
| Our DFT code | r2scan+rvv10 | 500 | Mo8Xe8O24 | 22.201 | 8 | −96662.49508 | 2.4728 3.9694 | −0.247 | 0.0014 |
| Our DFT code | r2scan+rvv10 | 500 | Mo8Xe8O24 | 22.201 | 8 | −96662.50939 | 2.4894 4.0017 | −0.074 | 0.0019 |
| Our DFT code | r2scan+rvv10 | 500 | Mo8Xe8O24 | 22.002 | 8 | −96662.51285 | 2.5873 4.0940 | 0.003 | 0.0018 |
| Our DFT code | r2scan+rvv10 | 500 | Mo8Xe8O24 | 22.004 | 8 | −96662.51285 | 2.5856 4.0936 | −0.004 | 0.0007 |
| Our DFT code | r2scan+rvv10 | 500 | Mo8Xe8O24 | 22.001 | 8 | −96662.51284 | 2.5872 4.0951 | −0.002 | 0.0003 |
| Our DFT code | r2scan+rvv10 | 500 | Mo8Xe8O24 | 22.061 | 8 | −96662.49129 | 2.5607 4.0743 | 0.033 | 0.0022 |
| Our DFT code | r2scan+rvv10 | 500 | Mo8Xe8O24 | 22.144 | 8 | −96662.49262 | 2.5223 4.0304 | 0.007 | 0.0016 |
| Our DFT code | r2scan+rvv10 | 500 | Mo8Xe8O24 | 22.162 | 8 | −96662.49264 | 2.5142 4.0205 | 0.005 | 0.0015 |
| Our DFT code | r2scan+rvv10 | 500 | Mo8Xe8O24 | 22.175 | 8 | −96662.49265 | 2.5070 4.0157 | −0.005 | 0.0013 |
| Our DFT code | r2scan+rvv10 | 500 | Mo8Xe8O24 | 22.169 | 8 | −96662.49265 | 2.5104 4.0182 | −0.000 | 0.0004 |
| Our DFT code | r2scan+rvv10 | 500 | Mo8Xe8O24 | 22.392 | 8 | −96662.45361 | 2.4117 3.9176 | 0.037 | 0.0014 |
| Our DFT code | r2scan+rvv10 | 500 | Mo8Xe8O24 | 22.608 | 8 | −96662.45421 | 2.3083 3.8171 | −0.031 | 0.0007 |
| Our DFT code | r2scan+rvv10 | 500 | Mo8Xe8O24 | 22.516 | 8 | −96662.45509 | 2.3522 3.8598 | −0.002 | 0.0015 |
| Our DFT code | r2scan+rvv10 | 500 | Mo8Xe8O24 | 22.085 | 8 | −96662.50500 | 2.5483 4.0566 | −0.006 | 0.0016 |
| Our DFT code | r2scan+rvv10 | 500 | Mo8Xe8O24 | 22.070 | 8 | −96662.50502 | 2.5555 4.0637 | −0.004 | 0.0021 |
| Our DFT code | r2scan+rvv10 | 500 | Mo8Xe8O24 | 22.064 | 8 | −96662.50500 | 2.5591 4.0652 | 0.002 | 0.0015 |
| Our DFT code | r2scan+rvv10 | 500 | Mo8Xe8O24 | 22.063 | 8 | −96662.50500 | 2.5594 4.0661 | 0.002 | 0.0020 |
| Our DFT code | r2scan+rvv10 | 500 | Mo8Xe8O24 | 22.343 | 8 | −96662.47349 | 2.4306 3.9385 | −0.003 | 0.0007 |
| Our DFT code | r2scan+rvv10 | 500 | Mo8Xe8O24 | 22.256 | 8 | −96662.48315 | 2.4704 3.9783 | −0.002 | 0.0021 |
| Our DFT code | r2scan+rvv10 | 500 | Mo8Xe8O24 | 22.243 | 8 | −96662.48317 | 2.4767 3.9844 | 0.001 | 0.0015 |
| Our DFT code | r2scan+rvv10 | 500 | Mo8Xe8O24 | 22.250 | 8 | −96662.48315 | 2.4733 3.9810 | −0.001 | 0.0009 |
| Our DFT code | r2scan+rvv10 | 500 | Mo8Xe8O24 | 22.429 | 8 | −96662.46399 | 2.3915 3.8991 | −0.002 | 0.0020 |
| Our DFT code | r2scan+rvv10 | 500 | Mo8Xe8O24 | 22.418 | 8 | −96662.46399 | 2.3966 3.9040 | 0.001 | 0.0012 |
| Our DFT code | r2scan+rvv10 | 500 | Mo8Xe8O24 | 22.424 | 8 | −96662.46399 | 2.3940 3.9013 | −0.000 | 0.0009 |
